# Searches of neighbouring compositions: Al5N3P2O12

DFT here is VASP in r²SCAN+rVV10. “The potential” is a learned interatomic potential.

Al2PNO4, as DFT relaxed it:
Imm2; a 2.741, b 12.808, c 4.545, α 90.0, β 90.0, γ 90.0
Al 4d 0.500 0.681 0.088
P 2b 0.500 0.000 0.197
N 2a 0.000 0.000 0.012
O 4d 0.000 0.596 0.916
O 4d 0.500 0.782 0.817
Al has 5 O at 1.78–1.92 Å; N has 2 P at 1.61 Å; P–O contacts of 1.58 Å.

The relaxation of Al2PNO4 on the coarser k-mesh, printed by the script:
step  energy/eV  volume/Å³  force/(eV/Å)  pressure/GPa  cycles
   1  -75.35237     80.263        0.1915         1.329      10
   2  -75.35108     78.666        0.1954         2.245       9
   3  -75.35698     79.792        0.0112        -0.141      11

VASP's OSZICAR for Al2PNO4, on the final 9×6×4 k-mesh:
       N       E                     dE             d eps       ncg     rms          rms(c)
DAV:   1    -0.753613515861E+02   -0.75361E+02   -0.16753E+00  9776   0.164E+01    0.215E+00
DAV:   2    -0.753598875493E+02    0.14640E-02   -0.65764E-02 11168   0.311E+00    0.190E+00
DAV:   3    -0.753587707595E+02    0.11168E-02   -0.22454E-02 11224   0.196E+00    0.384E-01
DAV:   4    -0.753576733592E+02    0.10974E-02   -0.48316E-03 11232   0.133E+00    0.298E-01
DAV:   5    -0.753576732520E+02    0.10723E-06   -0.90053E-04  9384   0.221E-01    0.523E-02
DAV:   6    -0.753576306968E+02    0.42555E-04   -0.14415E-04 11368   0.216E-01    0.462E-02
DAV:   7    -0.753576245863E+02    0.61105E-05   -0.33184E-05  9216   0.492E-02    0.124E-02
DAV:   8    -0.753576217001E+02    0.28862E-05   -0.21941E-06  6184   0.329E-02    0.196E-03
DAV:   9    -0.753576214457E+02    0.25437E-06   -0.15400E-06  5872   0.970E-03
   1 F= -.75357621E+02 E0= -.75357621E+02  d E =-.303680E-19

Al3PN2O8, as DFT relaxed it:
P1; a 5.238, b 5.309, c 13.623, α 85.2, β 86.8, γ 74.2
Al 0.850 0.155 0.038
Al 0.358 0.182 0.968
Al 0.301 0.749 0.576
Al 0.855 0.681 0.904
Al 0.807 0.747 0.450
Al 0.360 0.654 0.103
P 0.830 0.783 0.211
P 0.383 0.552 0.796
N 0.149 0.123 0.353
N 0.073 0.083 0.640
N 0.973 0.262 0.677
N 0.246 0.100 0.280
O 0.678 0.384 0.448
O 0.208 0.944 0.033
O 0.805 0.789 0.325
O 0.002 0.392 0.975
O 0.558 0.365 0.376
O 0.705 0.952 0.971
O 0.530 0.883 0.516
O 0.504 0.386 0.034
O 0.802 0.061 0.168
O 0.397 0.274 0.837
O 0.611 0.670 0.180
O 0.093 0.649 0.508
O 0.121 0.744 0.828
O 0.391 0.554 0.682
O 0.101 0.601 0.184
O 0.619 0.644 0.824
Al has 3 to 5 O at 1.67–1.90 Å; N has 6 to 10 P/O at 2.78–4.10 Å (unbonded contacts, and nearby Al is not counted); N–N contacts of 1.10 Å; O–O contacts of 1.21 Å; P–O contacts of 1.52–1.54 Å.

The relaxation of Al3PN2O8 on the coarser k-mesh, printed by the script:
step   energy/eV  volume/Å³  force/(eV/Å)  pressure/GPa  cycles
   1  -250.63025    365.078        0.3182         0.611      23
   2  -250.61569    357.815        0.3738         1.834      11
   3  -250.64194    363.435        0.3443         -0.19      13
   4  -250.64488    362.359        0.2471        -0.205      14
   5  -250.65272    363.624        0.1225          0.03      15
   6  -250.65854    363.114        0.0776         0.027      11
   7  -250.65898    362.771        0.0708         -0.09      10
   8  -250.66028     362.85        0.0802        -0.109       9
   9  -250.66055    362.949        0.0924        -0.031      11
  10  -250.66142     362.96        0.0687         0.005      10
  11  -250.66162    363.019        0.0201        -0.079      10

VASP's OSZICAR for Al3PN2O8, on the final 5×5×2 k-mesh:
       N       E                     dE             d eps       ncg     rms          rms(c)
DAV:   1     0.148129540247E+04    0.14813E+04   -0.76501E+04 11024   0.150E+03
DAV:   2    -0.126356228608E+03   -0.16077E+04   -0.14619E+04 17324   0.727E+02
DAV:   3    -0.315435302188E+03   -0.18908E+03   -0.18615E+03 17008   0.208E+02
DAV:   4    -0.320800898506E+03   -0.53656E+01   -0.53307E+01 16720   0.472E+01
DAV:   5    -0.320997096636E+03   -0.19620E+00   -0.19585E+00 17360   0.699E+00
DAV:   6    -0.321005175130E+03   -0.80785E-02   -0.80713E-02 17592   0.162E+00    0.307E+01
DAV:   7    -0.257968789850E+03    0.63036E+02   -0.11034E+01 16176   0.187E+01    0.207E+01
DAV:   8    -0.250840699947E+03    0.71281E+01   -0.53213E+01 17432   0.448E+01    0.112E+01
DAV:   9    -0.250850435480E+03   -0.97355E-02   -0.33450E+00 17208   0.129E+01    0.828E+00
DAV:  10    -0.250891219647E+03   -0.40784E-01   -0.18212E+00 16520   0.981E+00    0.269E+00
DAV:  11    -0.250722164793E+03    0.16905E+00   -0.58398E-01 17128   0.497E+00    0.891E-01
DAV:  12    -0.250704465841E+03    0.17699E-01   -0.87126E-02 17224   0.168E+00    0.455E-01
DAV:  13    -0.250693116713E+03    0.11349E-01   -0.12868E-02 17464   0.933E-01    0.300E-01
DAV:  14    -0.250673825988E+03    0.19291E-01   -0.10935E-02 17920   0.160E+00    0.184E-01
DAV:  15    -0.250663458367E+03    0.10368E-01   -0.19646E-02 17968   0.144E+00    0.203E-01
DAV:  16    -0.250662452554E+03    0.10058E-02   -0.12466E-02 17216   0.664E-01    0.138E-01
DAV:  17    -0.250662164464E+03    0.28809E-03   -0.15979E-03 17320   0.270E-01    0.126E-01
DAV:  18    -0.250662108155E+03    0.56309E-04   -0.30696E-04 16688   0.142E-01    0.761E-02
DAV:  19    -0.250662137475E+03   -0.29320E-04   -0.31924E-04 16992   0.110E-01    0.401E-02
DAV:  20    -0.250662143851E+03   -0.63762E-05   -0.70163E-05 16632   0.530E-02
   1 F= -.25066214E+03 E0= -.25066214E+03  d E =-.399525E-13  mag=     2.0000

AlPO4, as DFT relaxed it:
P3121; a 4.887, b 4.887, c 10.879, α 90.0, β 90.0, γ 120.0
Al 3a 0.461 0.000 0.333
P 3b 0.460 0.000 0.833
O 6c 0.267 0.410 0.120
O 6c 0.414 0.303 0.394
Al has 4 O at 1.74–1.75 Å; P–O contacts of 1.53 Å.

The relaxation of AlPO4 on the coarser k-mesh, printed by the script:
step   energy/eV  volume/Å³  force/(eV/Å)  pressure/GPa  cycles
   1  -167.80903    234.085        0.0461        -1.489      10
   2  -167.83736    229.434        0.0563        -1.058       9
   3  -167.84787    224.603        0.0258        -0.019       9
   4  -167.84793    225.038        0.0022        -0.002      11

VASP's OSZICAR for AlPO4, on the final 6×6×2 k-mesh:
       N       E                     dE             d eps       ncg     rms          rms(c)
DAV:   1    -0.167865012342E+03   -0.16787E+03   -0.37061E+00  2752   0.180E+01    0.330E+00
DAV:   2    -0.167850398681E+03    0.14614E-01   -0.14023E-01  3104   0.213E+00    0.236E+00
DAV:   3    -0.167850972937E+03   -0.57426E-03   -0.72181E-02  2696   0.122E+00    0.287E-01
DAV:   4    -0.167848211584E+03    0.27614E-02   -0.95174E-03  3112   0.702E-01    0.261E-01
DAV:   5    -0.167848126814E+03    0.84770E-04   -0.16898E-03  3184   0.224E-01    0.100E-01
DAV:   6    -0.167848120996E+03    0.58183E-05   -0.30891E-04  3240   0.151E-01    0.109E-01
DAV:   7    -0.167848047515E+03    0.73481E-04   -0.14074E-05  2232   0.325E-02    0.287E-02
DAV:   8    -0.167848073652E+03   -0.26137E-04   -0.99257E-06  1704   0.176E-02    0.267E-02
DAV:   9    -0.167848063538E+03    0.10115E-04   -0.35676E-06  1640   0.224E-02    0.388E-03
DAV:  10    -0.167848062962E+03    0.57543E-06   -0.12223E-06  1472   0.111E-02
   1 F= -.16784806E+03 E0= -.16784806E+03  d E =-.288713E-14

AlN5O14, as DFT relaxed it:
C2; a 12.968, b 5.675, c 8.756, α 90.0, β 132.1, γ 90.0
Al 2b 0.000 0.029 0.500
N 4c 0.834 0.702 0.489
N 4c 0.132 0.285 0.790
N 2a 0.000 0.145 0.000
O 4c 0.852 0.831 0.383
O 4c 0.934 0.665 0.671
O 4c 0.717 0.627 0.394
O 4c 0.047 0.121 0.751
O 4c 0.140 0.293 0.652
O 4c 0.194 0.409 0.937
O 2a 0.000 0.342 0.000
O 2a 0.000 0.947 0.000
Al has 6 O at 1.83–2.01 Å; N has 2 or 3 O at 1.12–1.32 Å.

The relaxation of AlN5O14 on the coarser k-mesh, printed by the script:
step   energy/eV  volume/Å³  force/(eV/Å)  pressure/GPa  cycles
   1  -144.15431    269.632        0.5265         -0.73       9
   2  -144.19747    264.275        0.5651        -0.547      10
   3  -144.26613      254.9        0.5431        -0.336      11
   4  -144.30771    246.062        0.5653        -0.181      11
   5  -144.32203    238.184        0.3054         0.117      10
   6  -144.33303    237.637        0.2522         0.003      11
   7  -144.33881    239.644        0.1431        -0.118      10
   8  -144.34019    240.132        0.1185        -0.094      11
   9  -144.34032    238.891        0.1392        -0.267       9
  10  -144.34181    238.347        0.0589        -0.061       9
  11  -144.34215    239.302        0.0842        -0.281       9
  12  -144.34304    238.894        0.0179        -0.164      10

VASP's OSZICAR for AlN5O14, on the final 5×4×4 k-mesh:
       N       E                     dE             d eps       ncg     rms          rms(c)
DAV:   1    -0.144364805274E+03   -0.14436E+03   -0.27555E+00  8648   0.210E+01    0.186E+00
DAV:   2    -0.144343012960E+03    0.21792E-01   -0.21084E-01 10768   0.494E+00    0.141E+00
DAV:   3    -0.144342347891E+03    0.66507E-03   -0.23160E-02 10688   0.126E+00    0.104E+00
DAV:   4    -0.144342225153E+03    0.12274E-03   -0.36715E-03 11064   0.571E-01    0.383E-01
DAV:   5    -0.144342289671E+03   -0.64518E-04   -0.85360E-04 10560   0.347E-01    0.485E-02
DAV:   6    -0.144342262213E+03    0.27458E-04   -0.14068E-04 10512   0.107E-01    0.246E-02
DAV:   7    -0.144342262057E+03    0.15563E-06   -0.25400E-05  8912   0.340E-02
   1 F= -.14434226E+03 E0= -.14434226E+03  d E =-.760133E-14

N, as DFT relaxed it:
P42/mnm; a 3.963, b 3.963, c 5.140, α 90.0, β 90.0, γ 90.0
N 4f 0.902 0.902 0.000
N has 1 neighbours at 1.10 Å.

The relaxation of N on the coarser k-mesh, printed by the script:
step  energy/eV  volume/Å³  force/(eV/Å)  pressure/GPa  cycles
   1  -36.09055     89.163        0.7985          0.74       8
   2   -36.0929     87.388        0.8177         0.817       9
   3  -36.09998     82.655        0.3877         0.419       8
   4  -36.10111     82.069        0.0048        -0.115       8
   5  -36.10132     81.142        0.0217        -0.126       8
   6  -36.10168     80.093        0.0029        -0.033       7
   7  -36.10164     80.718        0.0047        -0.097       9

VASP's OSZICAR for N, on the final 8×8×7 k-mesh:
       N       E                     dE             d eps       ncg     rms          rms(c)
DAV:   1    -0.361053631932E+02   -0.36105E+02   -0.62533E-01  2880   0.129E+01    0.654E-01
DAV:   2    -0.361016075842E+02    0.37556E-02   -0.13183E-02  3856   0.107E+00    0.344E-01
DAV:   3    -0.361016013584E+02    0.62258E-05   -0.34395E-03  4232   0.624E-01    0.723E-02
DAV:   4    -0.361016443122E+02   -0.42954E-04   -0.12937E-04  4576   0.113E-01    0.242E-02
DAV:   5    -0.361016557763E+02   -0.11464E-04   -0.96922E-06  3792   0.270E-02    0.373E-03
DAV:   6    -0.361016569984E+02   -0.12221E-05   -0.75123E-07  3240   0.107E-02    0.120E-03
DAV:   7    -0.361016577201E+02   -0.72174E-06   -0.36363E-07  3216   0.700E-03
   1 F= -.36101658E+02 E0= -.36101658E+02  d E =-.258984E-11

The lowest states of the two searches for Al7P3N4O16, in the potential:
group  atoms  Å³/atom  meV/atom
P1        60    12.10       0.0
P1        60    12.37       1.9
P1        60    11.83       3.7
P1        60    12.26       6.3
P1        60    12.98      20.3
P1        60    13.44      24.1
P1        60    15.34      25.4
P1        60    15.42      25.8
P1        60    13.27      35.0
P1        60    14.23      46.5
P1        60    14.21      46.6
P1        60    14.09      55.8

The lowest of them:
P1; a 8.573, b 9.204, c 9.804, α 87.2, β 89.8, γ 70.0
Al 0.788 0.249 0.566
Al 0.588 0.843 0.248
Al 0.301 0.126 0.931
Al 0.099 0.595 0.133
Al 0.703 0.942 0.925
Al 0.786 0.246 0.850
Al 0.848 0.483 0.322
Al 0.296 0.811 0.023
Al 0.073 0.364 0.695
Al 0.649 0.621 0.543
Al 0.471 0.185 0.721
Al 0.204 0.484 0.405
Al 0.245 0.796 0.282
Al 0.747 0.081 0.133
P 0.388 0.300 0.165
P 0.002 0.114 0.341
P 0.499 0.165 0.418
P 0.801 0.661 0.750
P 0.537 0.555 0.840
P 0.829 0.496 0.016
N 0.819 0.877 0.520
N 0.356 0.300 0.328
N 0.324 0.925 0.592
N 0.137 0.775 0.712
N 0.933 0.820 0.464
N 0.703 0.598 0.885
N 0.058 0.892 0.735
N 0.436 0.833 0.561
O 0.133 0.411 0.540
O 0.144 0.767 0.127
O 0.429 0.143 0.557
O 0.575 0.248 0.141
O 0.575 0.389 0.890
O 0.766 0.437 0.486
O 0.506 0.045 0.861
O 0.218 0.986 0.942
O 0.281 0.637 0.389
O 0.963 0.113 0.492
O 0.891 0.050 0.257
O 0.318 0.192 0.092
O 0.888 0.329 0.979
O 0.978 0.278 0.289
O 0.300 0.464 0.108
O 0.416 0.807 0.177
O 0.693 0.907 0.108
O 0.667 0.205 0.705
O 0.742 0.523 0.153
O 0.979 0.552 0.756
O 0.176 0.992 0.326
O 0.261 0.265 0.791
O 0.681 0.691 0.373
O 0.024 0.549 0.289
O 0.800 0.079 0.957
O 0.388 0.666 0.908
O 0.964 0.569 0.015
O 0.647 0.214 0.437
O 0.544 0.014 0.341
O 0.526 0.572 0.684
O 0.798 0.818 0.802
O 0.913 0.281 0.715
Al has 3 to 5 P/O at 1.67–2.53 Å; N has 2 to 7 P/O at 1.62–3.61 Å (unbonded contacts included, and nearby Al is not counted); N–N contacts of 1.09–1.10 Å; P–O contacts of 1.51–1.54 Å.

The lowest states of the two searches for Al3PN2O8, in the potential:
group  atoms  Å³/atom  meV/atom
P1        28    13.04       0.0
P1        28    12.97       3.3
P1        56    13.02       8.6
P1        28    13.01       8.7
P1        56    12.63      19.9
P1        28    13.67      20.7
P1        28    12.77      21.1
P1        28    13.73      26.6
P1        56    13.81      26.8
P1        56    13.81      26.9
P1        28    13.80      26.9
P1        56    13.72      27.1

The lowest of them:
P1; a 5.251, b 5.346, c 13.618, α 84.8, β 86.9, γ 73.6
Al 0.852 0.153 0.038
Al 0.358 0.183 0.970
Al 0.306 0.746 0.575
Al 0.851 0.683 0.905
Al 0.810 0.758 0.449
Al 0.365 0.653 0.103
P 0.835 0.779 0.211
P 0.380 0.556 0.797
N 0.142 0.126 0.350
N 0.074 0.087 0.641
N 0.973 0.258 0.681
N 0.249 0.095 0.279
O 0.667 0.367 0.447
O 0.212 0.945 0.033
O 0.807 0.782 0.324
O 0.000 0.392 0.975
O 0.547 0.372 0.373
O 0.707 0.953 0.971
O 0.531 0.877 0.515
O 0.503 0.385 0.035
O 0.805 0.056 0.167
O 0.398 0.279 0.839
O 0.622 0.666 0.178
O 0.093 0.656 0.508
O 0.114 0.744 0.827
O 0.393 0.559 0.684
O 0.109 0.602 0.185
O 0.609 0.651 0.827
Al has 3 to 5 O at 1.66–1.91 Å; N has 6 or 11 P/O at 2.79–4.12 Å (unbonded contacts, and nearby Al is not counted); N–N contacts of 1.09–1.10 Å; O–O contacts of 1.21 Å; P–O contacts of 1.51–1.54 Å.

The lowest states of the two searches for Al7P2N3O15, in the potential:
group  atoms  Å³/atom  meV/atom
P1        27    11.35       0.0
P1        27    12.43       5.8
P1        54    11.01      11.8
P1        27    11.80      14.0
P1        27    10.52      16.7
P1        27    11.16      16.7
P1        54    12.24      19.9
P1        27    10.45      25.2
P1        54    10.57      35.7
P1        27    10.59      36.6
P1        27    11.22      48.4
P1        27    11.16      49.7

The lowest of them:
P1; a 5.311, b 7.239, c 8.026, α 96.3, β 91.2, γ 91.5
Al 0.865 0.477 0.080
Al 0.349 0.730 0.093
Al 0.831 0.866 0.232
Al 0.455 0.181 0.125
Al 0.613 0.505 0.371
Al 0.086 0.267 0.408
Al 0.834 0.906 0.571
P 0.911 0.524 0.682
P 0.953 0.110 0.936
N 0.494 0.929 0.670
N 0.381 0.724 0.861
N 0.442 0.829 0.769
O 0.963 0.034 0.403
O 0.876 0.377 0.283
O 0.690 0.752 0.399
O 0.658 0.472 0.590
O 0.110 0.394 0.604
O 0.986 0.724 0.657
O 0.954 0.943 0.033
O 0.507 0.947 0.159
O 0.385 0.303 0.321
O 0.056 0.677 0.170
O 0.900 0.509 0.868
O 0.719 0.228 0.996
O 0.184 0.234 0.002
O 0.949 0.073 0.750
O 0.558 0.558 0.137
Al has 3 to 5 O at 1.74–1.98 Å; N has 6 or 7 P/O at 2.63–3.80 Å (unbonded contacts, and nearby Al is not counted); N–N contacts of 1.16–1.17 Å; P–O contacts of 1.49–1.58 Å.

The lowest states of the two searches for Al6P3N5O17, in the potential:
group  atoms  Å³/atom  meV/atom
P1        62    12.29       0.0
P1        62    13.65      27.5
P1        62    13.42      32.4
P1        62    13.94      32.7
P1        62    12.81      37.4
P1        62    12.89      46.9
P1        62    12.31      51.5
P1        62    13.65      52.0
P1        62    12.54      58.2
P1        62    12.82      64.9
P1        62    12.74      64.9
P1        62    14.09      67.3

The lowest of them:
P1; a 9.072, b 9.947, c 10.429, α 107.6, β 102.9, γ 112.8
Al 0.722 0.940 0.438
Al 0.390 0.308 0.560
Al 0.372 0.610 0.665
Al 0.871 0.632 0.650
Al 0.802 0.105 0.158
Al 0.400 0.885 0.110
Al 0.571 0.149 0.357
Al 0.400 0.268 0.865
Al 0.557 0.147 0.619
Al 0.013 0.623 0.209
Al 0.121 0.983 0.195
Al 0.788 0.793 0.158
P 0.370 0.779 0.468
P 0.803 0.487 0.395
P 0.067 0.225 0.427
P 0.190 0.960 0.913
P 0.405 0.590 0.952
P 0.749 0.289 0.963
N 0.390 0.398 0.197
N 0.051 0.860 0.550
N 0.723 0.785 0.793
N 0.694 0.642 0.724
N 0.936 0.088 0.788
N 0.345 0.425 0.286
N 0.098 0.930 0.490
N 0.870 0.020 0.669
N 0.000 0.437 0.802
N 0.936 0.503 0.773
O 0.922 0.449 0.043
O 0.602 0.663 0.995
O 0.137 0.017 0.039
O 0.950 0.119 0.475
O 0.939 0.513 0.535
O 0.398 0.945 0.563
O 0.324 0.606 0.816
O 0.033 0.811 0.787
O 0.604 0.323 0.986
O 0.668 0.309 0.306
O 0.539 0.792 0.459
O 0.981 0.271 0.319
O 0.340 0.992 0.240
O 0.622 0.022 0.206
O 0.735 0.805 0.304
O 0.659 0.089 0.488
O 0.415 0.237 0.695
O 0.541 0.263 0.512
O 0.296 0.666 0.536
O 0.731 0.589 0.473
O 0.224 0.378 0.561
O 0.326 0.911 0.956
O 0.360 0.685 0.069
O 0.763 0.170 0.024
O 0.231 0.707 0.315
O 0.884 0.551 0.300
O 0.189 0.157 0.375
O 0.253 0.090 0.861
O 0.332 0.412 0.920
O 0.711 0.218 0.799
O 0.521 0.531 0.646
O 0.588 0.802 0.781
O 0.983 0.775 0.171
O 0.894 0.977 0.146
Al has 4 or 5 P/O at 1.67–2.41 Å; N has 1 to 9 P/O at 1.28–4.08 Å (unbonded contacts included, and nearby Al is not counted); N–N contacts of 1.09–1.27 Å; P–O contacts of 1.48–1.61 Å.

The lowest states of the two searches for Al2PNO4, in the potential:
group  atoms  Å³/atom  meV/atom
Imm2       8    10.03       0.0
Cm         8    10.03       0.0
Pm         8    10.56       2.6
Cc        16    11.09       2.9
C2/m      16    10.34      11.9
P21       16    10.58      25.9
P-1       16    10.56      31.1
Cmc21     16    10.95      35.7
Cm        32    10.77      42.8
P-1       32     9.79      45.5
Imm2       8     8.95      48.6
P1        16    10.54      58.7

The lowest of them:
Imm2; a 2.736, b 12.831, c 4.572, α 90.0, β 90.0, γ 90.0
Al 4d 0.500 0.682 0.916
P 2b 0.500 0.000 0.797
N 2a 0.000 0.000 0.980
O 4d 0.000 0.596 0.080
O 4d 0.500 0.780 0.190
Al has 5 O at 1.78–1.91 Å; N has 2 P at 1.60 Å; P–O contacts of 1.58 Å.

The lowest states of the two searches for Al5P3N4O13, in the potential:
group  atoms  Å³/atom  meV/atom
P1        25    12.22       0.0
P1        50    12.84      14.1
P1        25    12.89      16.8
P1        25    12.96      18.0
P1        50    12.57      21.5
P1        25    11.96      21.6
P1        25    11.86      92.6
P1        25    11.74      93.5
P1        25    11.98      99.7
P1        25    12.39     103.6
P1        25    11.60     104.0
P1        25    12.28     109.5

The lowest of them:
P1; a 4.838, b 7.016, c 9.270, α 89.1, β 87.2, γ 76.5
Al 0.726 0.161 0.872
Al 0.054 0.026 0.392
Al 0.265 0.805 0.823
Al 0.204 0.099 0.070
Al 0.161 0.659 0.190
P 0.827 0.576 0.908
P 0.788 0.429 0.267
P 0.571 0.970 0.587
N 0.033 0.520 0.043
N 0.980 0.346 0.122
N 0.340 0.477 0.546
N 0.139 0.438 0.578
O 0.780 0.396 0.837
O 0.537 0.119 0.022
O 0.827 0.255 0.370
O 0.525 0.705 0.948
O 0.903 0.601 0.317
O 0.596 0.114 0.704
O 0.475 0.507 0.241
O 0.147 0.919 0.213
O 0.358 0.057 0.473
O 0.985 0.692 0.806
O 0.864 0.901 0.510
O 0.460 0.804 0.660
O 0.078 0.023 0.906
Al has 3 or 4 O at 1.68–1.87 Å; N has 1 or 9 P/O at 1.62–3.90 Å (unbonded contacts included, and nearby Al is not counted); N–N contacts of 1.10 Å; P–O contacts of 1.51–1.56 Å.
